# Carrier masses: ZnFeNiI6, polymorph S188

The nominal charges in ZnFeNiI6 are Zn +2, Fe +2, Ni +2 and I -1.

Band edges (VASP, r²SCAN+U without spin–orbit coupling; interpolated by BoltzTraP2)
| State | Share that it stands for at 300 K | k-points | Valence top (eV) | Conduction bottom (eV) | Gap (eV) | Fit's miss at held-out points (meV) |
| --- | --- | --- | --- | --- | --- | --- |
| S188 | 1.00 | 448 | 3.147 | 4.885 | 1.737 | 1.0 |

Spins
U − J is 2.2 eV on Fe d, as fixed by matching HSE06's moment in this compound; 2.3 eV on Ni d, as fixed by matching HSE06's moment in this compound. The moments were started opposed, as in the lowest of the calculated orders that fit this cell, and the cell ended with 4.0 μB. That state is kept at every temperature. That parts the two spins' edges by 7 meV for holes and 139 meV for electrons. Once heat disorders the moments both spins would count alike, which can double a band's effective density of states and add up to (k/e) ln 2 to the size of its Seebeck coefficient.

Effective masses at 300 K and a net doping of 10¹⁷ per cm³, in mₑ (BoltzTraP2; the conductivity mass is the harmonic mean of three perpendicular axes; k and [u v w], a lattice direction within 8°, refer to the cell that was run, which may be oblique and unlike the conventional one, and directions in round brackets are Cartesian in its frame; ± is the largest change with a tenth of the k-points left out)
| State | Carriers | Edge at k | Valleys there, with spin | Band's width (eV) | Conductivity mass | Lightest | Heaviest | Density-of-states mass |
| --- | --- | --- | --- | --- | --- | --- | --- | --- |
| S188 | holes | (0, 0, 0.5) | 2 | 0.59 | 1.01 ± 0.01 | 0.37 along [1 0 0] | over 30 along [0 0 1] | 1.8 |
| S188 | electrons | (0.5, 0, 0.5) | 1 | 0.28 | 2.75 ± 0.01 | 1.8 along [1 0 0] | over 30 along [0 0 1] | 4.2 |

The undoped crystal, with the gap for atoms at rest as these bands have it
| State | T (K) | Gap (eV) | N_c (per cm³) | N_v (per cm³) | Carriers of each kind (per cm³) |
| --- | --- | --- | --- | --- | --- |
| S188 | 300 | 1.74 | 2.2×10²⁰ | 6.2×10¹⁹ | 3.0×10⁵ |
| S188 | 600 | 1.74 | 6.1×10²⁰ | 1.8×10²⁰ | 1.7×10¹³ |
| S188 | 900 | 1.74 | 1.1×10²¹ | 4.0×10²⁰ | 8.9×10¹⁵ |

The doped crystal at 300 K with one time between collisions (none for a conductivity mass over 3, and no Hall factor across an axis with such a mass)
| State | Carriers | Hall factor at 10¹⁷, for a field along the lightest, middle and heaviest axes |
| --- | --- | --- |
| S188 | electrons | none, none, 0.88 |

No mobility from the Boltzmann equation
For holes and electrons: Moments that heat has disordered would scatter the carriers and change their bands, which this calculation leaves out.

The open shells' filling is the one in which this run settled, from one start. If another filling lies lower, the gap could differ, and the masses by far more than their error bars.

Wall time and hardware
VASP, r²SCAN+U, the density and the bands at 448 k-points, with their fit; 18 atoms; 6215 s on 60 CPUs (Intel Xeon)
BoltzTraP2, four fits of the bands with their transport sums; 18 atoms; 43 s on 4 CPUs (AMD EPYC)
BoltzTraP2, one fit with the sums for the Hall factor; 18 atoms; 38 s on 16 CPUs (Intel Xeon)
